# Excerpts of the magnetic runs: Mn3VSb3O13 (part 1 of 3)

The nominal charges in Mn3VSb3O13 are Mn +2, V +5, Sb +5 and O -2.

Starting structure, polymorph S10, as r²SCAN+rVV10 relaxed it
atoms  volume (Å³ an atom)
20     11.979

Our DFT code, linear response in r²SCAN+U, polymorph S10, in a first state, with U in = Mn 4.0 eV, V 4.0 eV, cell repeated 2×2×1
Crystal: 80 atoms, lattice volume = 958.330 Å³
V (atom 13 and its equivalents): n₀ = 3.1240, χ₀ = -0.3933 eV⁻¹, χ = -0.1314 eV⁻¹, U = 5.061 eV
Mn (atom 14 and its equivalents): n₀ = 4.9557, χ₀ = -0.1885 eV⁻¹, χ = -0.0898 eV⁻¹, U = 5.756 eV
Mn (atom 15 and its equivalents): n₀ = 5.1683, χ₀ = -0.0731 eV⁻¹, χ = -0.0515 eV⁻¹, U = 5.499 eV
Mn (atom 16 and its equivalents): n₀ = 5.1474, χ₀ = -0.0466 eV⁻¹, χ = -0.0389 eV⁻¹, U = 4.196 eV

Our DFT code, linear response in r²SCAN+U, polymorph S10, in the lowest state of the search below, with U in = Mn 5.15 eV, V 5.06 eV, cell repeated 2×2×1
Crystal: 80 atoms, lattice volume = 958.330 Å³
V (atom 13 and its equivalents): n₀ = 3.0865, χ₀ = -0.3816 eV⁻¹, χ = -0.1303 eV⁻¹, U = 5.051 eV
Mn (atom 14 and its equivalents): n₀ = 4.9398, χ₀ = -0.1731 eV⁻¹, χ = -0.0861 eV⁻¹, U = 5.776 eV
Mn (atom 15 and its equivalents): n₀ = 5.1581, χ₀ = -0.0599 eV⁻¹, χ = -0.0450 eV⁻¹, U = 5.313 eV
Mn (atom 16 and its equivalents): n₀ = 5.1372, χ₀ = -0.0395 eV⁻¹, χ = -0.0342 eV⁻¹, U = 3.901 eV

U by element, polymorph S10. The U used comes from the state before the last search, as the mean over that element's sites, and the last column is how far it moves when recalculated in that search's lowest state
element  U used (eV)  from             change (eV)
Mn       5.15         linear response  -0.15
V        5.06         linear response  -0.01

Occupation-matrix control in r²SCAN+U, polymorph S10, V with 1 electrons: 5 of 5 starts converged (the shell has 5 high-spin fillings), and the lowest 5 are listed
start            above lowest (eV an ion)  gap (eV)  moments (μB)
↑ xy, ↓ none     0.0000                    1.00      O |m| 0.00 to 0.10 V +0.83 Mn |m| 3.59 to 4.16
↑ yz, ↓ none     0.0000                    1.00      O |m| 0.00 to 0.10 V +0.83 Mn |m| 3.59 to 4.16
↑ xz, ↓ none     0.0000                    1.00      O |m| 0.00 to 0.10 V +0.83 Mn |m| 3.59 to 4.16
↑ z2, ↓ none     0.0001                    1.00      V +0.83 Mn |m| 3.59 to 4.16
↑ x2-y2, ↓ none  0.7082                    0.43      V +0.77 Mn |m| 3.61 to 4.16

Occupation-matrix control in r²SCAN+U, polymorph S10, Mn with 4 electrons on one of the cell's three Mn ions, over which the whole cell's energy is shared, while the others start as they last ended: 9 of 9 starts converged (the shell has 5 high-spin fillings), and the lowest 9 are listed
start                     above lowest (eV an ion)  gap (eV)  moments (μB)
↑ z2 xz yz xy, ↓ none     0.0000                    1.00      O |m| 0.00 to 0.10 V +0.83 Mn |m| 3.59 to 4.16
↑ xz yz x2-y2 xy, ↓ none  0.0000                    1.00      O |m| 0.00 to 0.10 V +0.83 Mn |m| 3.59 to 4.16
↑ z2 xz x2-y2 xy, ↓ none  0.0000                    1.00      O |m| 0.00 to 0.10 V +0.83 Mn |m| 3.59 to 4.16
↑ z2 yz x2-y2 xy, ↓ none  0.0000                    1.00      O |m| 0.00 to 0.10 V +0.83 Mn |m| 3.59 to 4.16
↑ z2 xz yz x2-y2, ↓ none  0.0000                    1.00      O |m| 0.00 to 0.10 V +0.83 Mn |m| 3.59 to 4.16
↑ xz yz xy, ↓ xz          1.2298                    1.92      V +0.83 Mn |m| 1.79 to 4.16
↑ yz xy, ↓ yz xy          1.6943                    1.95      V +0.83 Mn |m| 0.05 to 4.16
↑ xz yz xy, ↓ xy          1.7776                    1.40      V +0.83 Mn |m| 1.83 to 4.16
↑ xz xy, ↓ xz xy          3.9749                    1.15      V +0.83 Mn |m| 0.07 to 4.16

Occupation-matrix control in r²SCAN+U, polymorph S10, Mn with 5 electrons on two of the cell's three Mn ions, over which the whole cell's energy is shared, while the others start as they last ended: 5 of 5 starts converged (the shell has 1 high-spin filling), and the lowest 5 are listed
start                        above lowest (eV an ion)  gap (eV)  moments (μB)
↑ z2 xz yz x2-y2 xy, ↓ none  0.0000                    1.00      O |m| 0.00 to 0.10 V +0.83 Mn |m| 3.59 to 4.16
↑ xz yz x2-y2 xy, ↓ xz       2.0013                    0.97      O |m| 0.00 to 0.10 V +0.80 Mn |m| 2.44 to 3.57
↑ xz yz x2-y2 xy, ↓ xy       2.0149                    0.99      O |m| 0.00 to 0.11 V +0.78 Mn |m| 2.45 to 3.55
↑ xz yz xy, ↓ xz xy          2.4668                    1.20      O |m| 0.00 to 0.11 V +0.79 Mn |m| 0.81 to 3.57
↑ xz yz xy, ↓ yz xy          2.4668                    1.20      O |m| 0.00 to 0.11 V +0.79 Mn |m| 0.81 to 3.57

U-ramping in r²SCAN+U, polymorph S10
share of U  E (eV)        gap (eV)
0           -41520.81977  0.419
0.1         -41519.9918   0.506
0.2         -41519.1843   0.588
0.4         -41517.62334  0.728
0.6         -41516.12595  0.845
0.8         -41514.68516  0.939
1           -41513.29636  1.004

The routes to the ground state at that U, polymorph S10. Each is named for its start, which the run is free to leave. The fillings tried have the nominal charge's count of electrons, or one within an electron of it. Where none of them beat the state that the search began with, an element's lowest filling is that state's
route                          E (eV)        gap (eV)  moments (μB)
lowest of all                  -41513.29636  1.003     O |m| 0.00 to 0.10 V +0.83 Mn +3.59,+4.06,+4.16
each element's lowest filling  -41513.29636  1.002     O |m| 0.00 to 0.10 V +0.83 Mn +3.59,+4.06,+4.16
Our code's search              -41513.29636  1.003     O |m| 0.00 to 0.10 V +0.83 Mn +3.59,+4.06,+4.16
U-ramping                      -41513.29636  1.004     O |m| 0.00 to 0.10 V +0.83 Mn +3.59,+4.06,+4.16

Unlike fillings after relaxation of the cell and atoms in r²SCAN+U+D4, polymorph S10. The spin orders are calculated on filling 1
state      atoms  volume (Å³ an atom)  space group  E (eV)        gap (eV)  moments (μB)
filling 1  20     12.25                P1           -41515.51679  1.185     O |m| 0.00 to 0.10 V +0.83 Mn +3.58,+4.14,+4.24
filling 2  20     12.089               P1           -41514.33556  2.343     V +0.83 Mn +1.73,+4.14,+4.25

The same in HSE06+D4, polymorph S10
state      E (eV)        gap (eV)  moments (μB)
filling 1  -41451.46293  1.949     V +0.76 Mn +3.41,+4.10,+4.20
filling 2  -41450.6427   2.613     V +0.76 Mn +1.72,+4.09,+4.21

The primitive cell to which the supercells and wavevectors below refer, and its spins, polymorph S10
a =   4.7063  -0.1613  -0.0358  (Å; length 4.709)
b =   0.1624   5.1947   0.0350  (Å; length 5.197)
c =   0.3792  -2.6196   9.9898  (Å; length 10.335)
element  fractional position   moment (μB)
V        0.5645 0.3502 0.8536  +0.82
Mn       0.0118 0.9874 0.2932  +3.58
Mn       0.5509 0.8856 0.0383  +4.14
Mn       0.9736 0.6750 0.6816  +4.24

Collinear spin orders in r²SCAN+U, polymorph S10: the lowest 14 of 50, each against parallel spins in its own supercell (rows of the matrix on the primitive cell)
supercell    spins         above parallel (meV a primitive cell)  gap (eV)
100/010/003  uuuuduududdu  4.152                                  1.04
100/010/003  uuuuuuuudddd  8.012                                  1.05
100/011/002  uuuudddd      10.556                                 1.36
100/020/001  udduduud      10.905                                 1.36
100/020/001  uuuudddd      12.133                                 1.35
100/011/002  udduduud      12.527                                 1.35
100/010/001  uddu          18.111                                 1.08
200/010/001  uuuudddd      22.962                                 1.25
100/011/002  uuudduud      25.904                                 1.09
101/011/002  uuuudddd      32.729                                 1.28
100/010/001  uuud          33.071                                 1.09
100/020/001  uuuddddu      34.837                                 1.39
100/011/002  udddduuu      34.872                                 1.38
101/011/002  udduduud      36.270                                 1.23

The order that is called the lowest from here on, polymorph S10
uuuu in 100/010/001

Heisenberg fit, E = −Σ J s·s′ over pairs of unit spins within 7.0 Å, polymorph S10: 50 orders, rms energy 54.405 meV, rms miss of an order that is left out 2.144 meV
pair   distance (Å)  pairs a cell  J (meV)  error (meV)
Mn–Mn  3.42–3.42     1             10.725   0.198
Mn–Mn  3.53–3.53     1             15.445   0.199
Mn–Mn  4.03–4.03     1             -0.882   0.201
Mn–Mn  4.58–4.67     2             -0.283   0.145
Mn–Mn  4.68–4.71     4             -0.200   0.107
Mn–Mn  5.20–5.20     3             -0.295   0.105
Mn–Mn  6.11–6.19     3             0.353    0.157
Mn–Mn  6.32–6.42     3             0.256    0.170
Mn–Mn  6.61–6.66     4             1.003    0.068
Mn–Mn  6.73–6.79     2             -0.110   0.137
Mn–V   2.96–2.96     1             2.320    0.218
Mn–V   3.30–3.30     1             11.595   0.212
Mn–V   3.43–3.43     1             1.873    0.219
Mn–V   3.95–3.99     2             1.142    0.152
Mn–V   4.52–4.52     1             -0.236   0.211
Mn–V   5.42–5.49     2             0.280    0.137
Mn–V   5.56–5.56     2             0.152    0.109
Mn–V   5.80–5.85     4             0.271    0.081
Mn–V   5.94–5.94     1             0.128    0.207
Mn–V   6.29–6.30     1             0.022    0.199
V–V    4.71–4.71     1             -0.036   0.346
V–V    5.20–5.20     1             0.275    0.322

Our DFT code, HSE06, polymorph S10, the lowest order, run in supercell 100/010/003
Crystal: 60 atoms, lattice volume = 735.021 Å³
Magnetization: 45.0000 μB (294.0000 up, 249.0000 down)
Absolute magnetization: 46.1150 μB (∫|ρ↑−ρ↓|, with the PAW one-centre terms)
E sigma→0 (E₀):  -124340.403235 eV

Our DFT code, HSE06, polymorph S10, a rival (uuuuduududdu in 100/010/003), run in supercell 100/010/003
Crystal: 60 atoms, lattice volume = 735.021 Å³
Magnetization: 15.0000 μB (279.0000 up, 264.0000 down)
Absolute magnetization: 46.0520 μB (∫|ρ↑−ρ↓|, with the PAW one-centre terms)
E sigma→0 (E₀):  -124340.400609 eV

That rival above the lowest order, polymorph S10. It is the closest among the orders that fit one supercell with the lowest, kept their moments before the hybrid and differ from it in the fitted pairs' alignments. The hybrid's difference is rounded to a hundredth of a meV
functional  meV a primitive cell
r²SCAN+U    4.152
HSE06       0.880

Classical Monte Carlo on the fitted couplings, without anisotropy, polymorph S10. The order parameter m is the root of the spins' share in their strongest wavevector, and the other columns are the largest cell's. χ is from the net moment's mean square with nothing subtracted, so in a cell with a net moment it grows with the cell
T (K)  m, 288 spins  m, 1024 spins  m, 3456 spins  C (k_B a spin)  χ (μB/T a spin)  net moment / saturation  wavevector
13.8   0.885         0.880          0.877          0.83            441              0.878                    0 0 0
18.3   0.843         0.836          0.831          1.26            299              0.833                    0 0 0
22.6   0.800         0.791          0.782          1.31            215              0.784                    0 0 0
30.1   0.715         0.701          0.690          1.31            126              0.693                    0 0 0
39.9   0.563         0.539          0.514          1.42            53               0.517                    0 0 0
50     0.363         0.237          0.162          1.17            2.78             0.124                    0 0.083 0
65.5   0.263         0.160          0.097          0.64            0.274            0.044                    0 0.083 0
81     0.244         0.144          0.085          0.49            0.132            0.034                    0 0.083 0
107    0.232         0.133          0.077          0.34            0.067            0.028                    0 0 0.167

Peaks in that Monte Carlo, polymorph S10
spins  peak of m's variance (K)  maximum of smoothed C (K)  its height (k_B a spin)
288    47.22                     46                         1.55
1024   46.54                     46                         1.56
3456   45.9                      39.9                       1.44
peak of m's variance for 8 sets of couplings drawn from the fit's errors, each cooled through half as many temperatures, 288 spins (K): 46.78, 46.45, 43.1, 44.52, 45.54, 47.83, 44.8, 47.89
their standard deviation (K): 1.68
m at the lowest temperature (2 K), from the smallest cell to the largest: 0.984, 0.984, 0.983
the largest cell's strongest wavevector at the 44 temperatures below the peak: 0 0 0 at 44
its highest m there: 0.983

The lowest order after its own relaxation in r²SCAN+U+D4, polymorph S10
state         atoms  volume (Å³ an atom)  space group  E (eV)        gap (eV)  moments (μB)
lowest order  20     12.25                P1           -41515.51679  1.185     O |m| 0.00 to 0.10 V +0.83 Mn +3.58,+4.14,+4.24


Our DFT code, the lowest of the runs with spin–orbit coupling, polymorph S10. Fully relativistic potentials give this energy a zero of its own.
  R²SCAN+U gives a shell that isn't half full too little orbital moment, in an f shell by several times, so its orbital and total
  moments here are unreliable
Magnetization: |M| = 14.9945 μB,  M = (+9.6704, -11.3724, -1.4096) μB
E sigma→0 (E₀):  -41476.338263 eV
--- Hubbard shell moments (per corrected site; Tr N in electrons; μ in μ_B) ---
  shell 0 (V): Tr N=3.0749  μ_S=(+0.7701, -0.9057, -0.1123)  μ_L=(-0.0084, +0.0141, +0.0021)  μ=(+0.7617, -0.8916, -0.1102)
  shell 1 (Mn): Tr N=4.9307  μ_S=(+2.6672, -3.1367, -0.3888)  μ_L=(-0.0133, +0.0155, +0.0012)  μ=(+2.6539, -3.1212, -0.3876)
  shell 2 (Mn): Tr N=5.1513  μ_S=(+3.0670, -3.6067, -0.4470)  μ_L=(-0.0000, -0.0000, +0.0001)  μ=(+3.0670, -3.6068, -0.4469)
  shell 3 (Mn): Tr N=5.1278  μ_S=(+3.0974, -3.6425, -0.4515)  μ_L=(+0.0000, -0.0000, -0.0000)  μ=(+3.0974, -3.6425, -0.4515)



Our DFT code, high-frequency dielectric tensor by linear response in HSE06, polymorph S10, and the hybrid's share of exact exchange
  3.927    0.166   -0.035
  0.166    4.141    0.024
 -0.035    0.024    4.336
3 / trace = 3 / 12.404 = 0.242
Our DFT code warned that the k-mesh looks too coarse for this response.

On the structure relaxed in r2SCAN+EpsX+D4, polymorph S10 (20 atoms, P1, 11.792 Å³ an atom). The gaps are between the points of a coarse k-mesh, and so are upper limits
method and order              E (eV)        gap (eV)  net moment (μB)  moments (μB)
r2SCAN+EpsX+D4, lowest order  -41513.40682  3.319     15.0             V +0.76 Mn +3.36,+4.11,+4.20
HSE06+D4, lowest order        -41451.63143  2.312     15.0             V +0.74 Mn +3.32,+4.07,+4.16

The lowest order's own cell after that relaxation, and its moments over 0.3 μB, polymorph S10
a =   4.6436  -0.1705  -0.0389  (Å; length 4.647)
b =   0.1478   5.1280   0.0344  (Å; length 5.130)
c =   0.3730  -2.5873   9.8722  (Å; length 10.212)
element  fractional position   moment (μB)
V        0.5656 0.3506 0.8539  +0.76
Mn       0.0109 0.9865 0.2916  +3.36
Mn       0.5480 0.8840 0.0389  +4.11
Mn       0.9749 0.6767 0.6826  +4.20

Starting structure, polymorph F1 (state F1-1), as r²SCAN+rVV10 relaxed it
atoms  volume (Å³ an atom)
40     11.588

Our DFT code, linear response in r²SCAN+U, polymorph F1, in a first state, with U in = Mn 4.0 eV, V 4.0 eV, cell repeated 2×1×1
Crystal: 80 atoms, lattice volume = 927.022 Å³
V (atom 26 and its equivalents): n₀ = 3.1415, χ₀ = -0.4023 eV⁻¹, χ = -0.1291 eV⁻¹, U = 5.256 eV
Mn (atom 28 and its equivalents): n₀ = 4.9833, χ₀ = -0.1793 eV⁻¹, χ = -0.0912 eV⁻¹, U = 5.377 eV
Mn (atom 29 and its equivalents): n₀ = 5.1684, χ₀ = -0.0552 eV⁻¹, χ = -0.0439 eV⁻¹, U = 4.611 eV
Mn (atom 32 and its equivalents): n₀ = 5.1681, χ₀ = -0.0468 eV⁻¹, χ = -0.0390 eV⁻¹, U = 4.275 eV

Our DFT code, linear response in r²SCAN+U, polymorph F1, in the lowest state of the search below, with U in = Mn 4.75 eV, V 5.26 eV, cell repeated 2×1×1
Crystal: 80 atoms, lattice volume = 927.022 Å³
V (atom 26 and its equivalents): n₀ = 3.0979, χ₀ = -0.3860 eV⁻¹, χ = -0.1277 eV⁻¹, U = 5.237 eV
Mn (atom 28 and its equivalents): n₀ = 4.9707, χ₀ = -0.1710 eV⁻¹, χ = -0.0890 eV⁻¹, U = 5.385 eV
Mn (atom 29 and its equivalents): n₀ = 5.1615, χ₀ = -0.0490 eV⁻¹, χ = -0.0402 eV⁻¹, U = 4.407 eV
Mn (atom 32 and its equivalents): n₀ = 5.1608, χ₀ = -0.0419 eV⁻¹, χ = -0.0358 eV⁻¹, U = 4.050 eV

U by element, polymorph F1. The U used comes from the state before the last search, as the mean over that element's sites, and the last column is how far it moves when recalculated in that search's lowest state
element  U used (eV)  from             change (eV)
Mn       4.75         linear response  -0.14
V        5.26         linear response  -0.02

Occupation-matrix control in r²SCAN+U, polymorph F1, V with 1 electrons: 5 of 5 starts converged (the shell has 5 high-spin fillings), and the lowest 5 are listed
start            above lowest (eV an ion)  gap (eV)  moments (μB)
↑ xy, ↓ none     0.0000                    1.30      V +0.88,+0.88 Mn |m| 3.42 to 4.19
↑ xz, ↓ none     0.0000                    1.30      V +0.88,+0.88 Mn |m| 3.42 to 4.19
↑ z2, ↓ none     0.0001                    1.30      V +0.88,+0.88 Mn |m| 3.42 to 4.19
↑ x2-y2, ↓ none  0.0001                    1.31      V +0.88,+0.88 Mn |m| 3.42 to 4.19
↑ yz, ↓ none     0.6338                    1.07      V +0.87,+0.87 Mn |m| 3.41 to 4.19

Occupation-matrix control in r²SCAN+U, polymorph F1, Mn with 4 electrons on two of the cell's six Mn ions, over which the whole cell's energy is shared, while the others start as they last ended: 9 of 9 starts converged (the shell has 5 high-spin fillings), and the lowest 9 are listed
start                     above lowest (eV an ion)  gap (eV)  moments (μB)
↑ z2 xz yz xy, ↓ none     0.0000                    1.30      V +0.88,+0.88 Mn |m| 3.42 to 4.19
↑ xz yz x2-y2 xy, ↓ none  0.0000                    1.30      V +0.88,+0.88 Mn |m| 3.42 to 4.19
↑ z2 yz x2-y2 xy, ↓ none  0.0000                    1.30      V +0.88,+0.88 Mn |m| 3.42 to 4.19
↑ z2 xz x2-y2 xy, ↓ none  0.0000                    1.30      V +0.88,+0.88 Mn |m| 3.42 to 4.19
↑ z2 xz yz x2-y2, ↓ none  0.0000                    1.31      V +0.88,+0.88 Mn |m| 3.42 to 4.19
↑ xz yz xy, ↓ yz          1.6552                    1.51      O |m| 0.00 to 0.12 V +0.85,+0.85 Mn |m| 1.74 to 4.20
↑ xz yz xy, ↓ xy          1.9735                    1.21      O |m| 0.01 to 0.10 V +0.85,+0.85 Mn |m| 1.76 to 4.20
↑ xz xy, ↓ xz xy          4.0040                    1.14      V +0.84,+0.84 Mn |m| 0.07 to 4.20
↑ yz xy, ↓ yz xy          4.3711                    1.02      V +0.84,+0.84 Mn |m| 0.04 to 4.19

Occupation-matrix control in r²SCAN+U, polymorph F1, Mn with 5 electrons on four of the cell's six Mn ions, over which the whole cell's energy is shared, while the others start as they last ended: 5 of 5 starts converged (the shell has 1 high-spin filling), and the lowest 5 are listed
start                        above lowest (eV an ion)  gap (eV)  moments (μB)
↑ z2 xz yz x2-y2 xy, ↓ none  0.0000                    1.30      V +0.88,+0.88 Mn |m| 3.42 to 4.19
↑ xz yz x2-y2 xy, ↓ xy       2.0039                    1.14      V +0.85,+0.85 Mn |m| 2.50 to 3.41
↑ xz yz x2-y2 xy, ↓ xz       2.3655                    0.89      V +0.84,+0.84 Mn |m| 2.53 to 3.41
↑ xz yz xy, ↓ xz xy          2.4426                    1.66      V +0.84,+0.84 Mn |m| 0.84 to 3.39
↑ xz yz xy, ↓ xz yz          2.4468                    1.67      V +0.84,+0.84 Mn |m| 0.84 to 3.39

U-ramping in r²SCAN+U, polymorph F1
share of U  E (eV)        gap (eV)
0           -83041.57904  0.285
0.1         -83039.92807  0.446
0.2         -83038.31837  0.595
0.4         -83035.20228  0.844
0.6         -83032.20494  1.04
0.8         -83029.31238  1.193
1           -83026.51595  1.306

The routes to the ground state at that U, polymorph F1. Each is named for its start, which the run is free to leave. The fillings tried have the nominal charge's count of electrons, or one within an electron of it. Where none of them beat the state that the search began with, an element's lowest filling is that state's
route                          E (eV)        gap (eV)  moments (μB)
lowest of all                  -83026.51597  1.304     V +0.88,+0.88 Mn +3.42,+4.15,+3.42,+4.15,+4.19,+4.19
each element's lowest filling  -83026.51596  1.303     V +0.88,+0.88 Mn +3.42,+4.15,+3.42,+4.15,+4.19,+4.19
Our code's search              -83026.51597  1.304     V +0.88,+0.88 Mn +3.42,+4.15,+3.42,+4.15,+4.19,+4.19
U-ramping                      -83026.51595  1.306     V +0.88,+0.88 Mn +3.42,+4.15,+3.42,+4.15,+4.19,+4.19

The state that goes on, after relaxation of the cell and atoms in r²SCAN+U+D4, polymorph F1
state      atoms  volume (Å³ an atom)  space group  E (eV)        gap (eV)  moments (μB)
filling 1  40     11.871               P-1          -83031.62151  1.436     O |m| 0.01 to 0.14 V +0.90,+0.90 Mn +3.49,+4.25,+3.49,+4.25,+4.25,+4.25

The primitive cell to which the supercells and wavevectors below refer, and its spins, polymorph F1
a =   5.2561   0.0048  -0.0067  (Å; length 5.256)
b =  -0.9387   9.6084  -0.0123  (Å; length 9.654)
c =  -0.7263  -3.4690   9.4075  (Å; length 10.053)
element  fractional position   moment (μB)
V        0.9139 0.5409 0.3616  +0.90
V        0.0871 0.4597 0.6382  +0.90
Mn       0.6279 0.6127 0.6372  +3.49
Mn       0.8219 0.1785 0.3153  +4.25
Mn       0.3730 0.3879 0.3626  +3.49
Mn       0.1789 0.8222 0.6845  +4.25
Mn       0.8112 0.1839 0.8215  +4.25
Mn       0.1896 0.8165 0.1782  +4.25

Collinear spin orders in r²SCAN+U, polymorph F1: the lowest 14 of 38, each against parallel spins in its own supercell (rows of the matrix on the primitive cell)
supercell    spins             above parallel (meV a primitive cell)  gap (eV)
101/010/002  uuuuuudduuuuuuuu  0.160                                  1.55
100/010/002  uuuuuududdddddud  0.455                                  1.48
100/010/002  dddddduuuuuuuuuu  1.156                                  1.46
101/010/002  uuuuuuduuuuuuuud  1.217                                  1.43
100/020/001  uuuuuuuduuuuuudu  1.275                                  1.43
100/010/001  uuuuuudd          3.114                                  1.51
100/010/002  dddddduuuuuuuudd  4.234                                  1.66
110/020/001  uduudduddudddudu  61.358                                 1.46
110/020/001  uduudddududdduud  62.296                                 1.44
100/010/001  udduudud          63.996                                 1.78
100/010/001  uddduudu          64.017                                 1.72
100/010/001  uddduddd          67.578                                 1.60
110/020/001  uuuuuudddddddduu  69.906                                 1.64
100/010/001  uddduuud          70.951                                 1.82

The order that is called the lowest from here on, polymorph F1
uuuuuuuu in 100/010/001

Heisenberg fit, E = −Σ J s·s′ over pairs of unit spins within 7.0 Å, polymorph F1: 38 orders, rms energy 95.381 meV, rms miss of an order that is left out 7.530 meV
pair   distance (Å)  pairs a cell  J (meV)         error (meV)
Mn–Mn  3.00–3.00     1             -4.180          1.289
Mn–Mn  3.21–3.27     4             3.230           0.240
Mn–Mn  4.03–4.04     2             -0.722          0.438
Mn–Mn  4.36–4.36     2             0.141           0.476
Mn–Mn  4.61–4.61     2             11.208          0.455
Mn–Mn  4.98–5.16     6             -0.479          0.215
Mn–Mn  5.18–5.26     9             0.295           0.205
Mn–Mn  5.60–5.61     4             0.489           0.334
Mn–Mn  5.85–6.00     5             -0.348          0.231
Mn–Mn  6.09–6.19     3             -0.195          0.513
Mn–Mn  6.39–6.58     5             0.427           0.311
Mn–Mn  6.62–6.81     6             0.275           0.246
Mn–Mn  6.88–6.99     4             not determined
Mn–V   2.95–3.08     4             7.904           0.238
Mn–V   3.15–3.35     3             4.184           0.391
Mn–V   3.35–3.54     3             4.976           0.344
Mn–V   3.94–3.94     2             1.069           0.462
Mn–V   4.35–4.35     2             -1.074          0.491
Mn–V   5.31–5.40     4             0.184           0.350
Mn–V   5.54–5.55     2             -2.662          0.427
Mn–V   6.14–6.33     4             1.547           0.284
Mn–V   6.39–6.47     4             0.568           0.359
Mn–V   6.66–6.66     2             -0.927          0.404
Mn–V   6.93–6.93     2             not determined
V–V    3.23–3.23     1             0.703           1.023
V–V    5.26–5.26     2             -0.299          0.667
V–V    5.46–5.46     1             -0.515          0.996
V–V    6.80–6.80     1             not determined

Our DFT code, HSE06, polymorph F1, the lowest order, run in supercell 101/010/002
Crystal: 80 atoms, lattice volume = 949.697 Å³
Magnetization: 60.0000 μB (392.0000 up, 332.0000 down)
Absolute magnetization: 61.2503 μB (∫|ρ↑−ρ↓|, with the PAW one-centre terms)
E sigma→0 (E₀):  -165787.554540 eV

Our DFT code, HSE06, polymorph F1, a rival (uuuuuudduuuuuuuu in 101/010/002), run in supercell 101/010/002
Crystal: 80 atoms, lattice volume = 949.697 Å³
Magnetization: 40.0000 μB (382.0000 up, 342.0000 down)
Absolute magnetization: 60.8165 μB (∫|ρ↑−ρ↓|, with the PAW one-centre terms)
E sigma→0 (E₀):  -165787.588999 eV

That rival above the lowest order, polymorph F1. It is the closest among the orders that fit one supercell with the lowest, kept their moments before the hybrid and differ from it in the fitted pairs' alignments. The hybrid's difference is rounded to a hundredth of a meV
functional  meV a primitive cell
r²SCAN+U    0.160
HSE06       -17.230

Classical Monte Carlo on the fitted couplings, without anisotropy, polymorph F1. Those that aren't determined keep the damped fit's own values. The order parameter m is the root of the spins' share in their strongest wavevector, and the other columns are the largest cell's. χ is from the net moment's mean square with nothing subtracted, so in a cell with a net moment it grows with the cell
T (K)  m, 768 spins  m, 1024 spins  m, 3456 spins  C (k_B a spin)  χ (μB/T a spin)  net moment / saturation  wavevector
12.2   0.718         0.744          0.739          0.82            248              0.613                    0 0 0
16.2   0.705         0.711          0.711          0.96            167              0.580                    0 0 0
20     0.657         0.676          0.667          0.79            117              0.539                    0 0 0
26.6   0.606         0.601          0.605          0.71            70.8             0.483                    0 0 0
35.3   0.435         0.506          0.456          0.89            30               0.362                    0 0 0
46.8   0.347         0.351          0.234          1.05            2.73             0.117                    0 0 0.167
57.9   0.284         0.261          0.164          0.81            0.869            0.073                    0 0 0.167
76.8   0.231         0.203          0.122          0.89            0.222            0.043                    0 0 0.333
95     0.203         0.178          0.106          0.64            0.0991           0.032                    0 0 0.167

Peaks in that Monte Carlo, polymorph F1
spins  peak of m's variance (K)  maximum of smoothed C (K)  its height (k_B a spin)
768    33.2                      7.44                       1.24
1024   37.45                     3.67                       1.22
3456   40.15                     6.93                       1.24
peak of m's variance for 8 sets of couplings drawn from the fit's errors, each cooled through half as many temperatures, 768 spins (K): 35.05, 27.66, 18.88, 30.26, 18.34, 22.06, 34.21, 16.83
their standard deviation (K): 7.33
m at the lowest temperature (2 K), from the smallest cell to the largest: 0.864, 0.873, 0.855
the largest cell's strongest wavevector at the 38 temperatures below the peak: 0 0 0 at 28; 0 0.5 0.5 at 10
its highest m there: 0.855
changes of that wavevector where m > 0.7: 5.0–7.98 K, [0.0, 0.5, 0.5] to [0.0, 0.0, 0.0]

The lowest order after its own relaxation in r²SCAN+U+D4, polymorph F1
state         atoms  volume (Å³ an atom)  space group  E (eV)        gap (eV)  moments (μB)
lowest order  40     11.871               P-1          -83031.62151  1.436     O |m| 0.01 to 0.14 V +0.90,+0.90 Mn +3.49,+4.25,+3.49,+4.25,+4.25,+4.25


Our DFT code, the lowest of the runs with spin–orbit coupling, polymorph F1. Fully relativistic potentials give this energy a zero of its own.
  R²SCAN+U gives a shell that isn't half full too little orbital moment, in an f shell by several times, so its orbital and total
  moments here are unreliable
Magnetization: |M| = 29.9891 μB,  M = (+7.8928, +23.6461, -16.6707) μB
E sigma→0 (E₀):  -82953.286541 eV
--- Hubbard shell moments (per corrected site; Tr N in electrons; μ in μ_B) ---
  shell 0 (V): Tr N=3.0415  μ_S=(+0.3311, +0.9921, -0.6993)  μ_L=(-0.0009, -0.0168, +0.0112)  μ=(+0.3302, +0.9753, -0.6881)
  shell 1 (V): Tr N=3.0417  μ_S=(+0.3311, +0.9922, -0.6994)  μ_L=(-0.0009, -0.0168, +0.0111)  μ=(+0.3303, +0.9754, -0.6882)
  shell 2 (Mn): Tr N=4.9668  μ_S=(+1.0654, +3.1920, -2.2503)  μ_L=(-0.0051, -0.0158, +0.0105)  μ=(+1.0604, +3.1762, -2.2398)
  shell 3 (Mn): Tr N=5.1478  μ_S=(+1.2585, +3.7703, -2.6581)  μ_L=(-0.0001, -0.0000, +0.0001)  μ=(+1.2585, +3.7703, -2.6579)
  shell 4 (Mn): Tr N=4.9669  μ_S=(+1.0653, +3.1916, -2.2501)  μ_L=(-0.0051, -0.0158, +0.0106)  μ=(+1.0602, +3.1758, -2.2395)
  (the other shells' lines are left out)



Our DFT code, high-frequency dielectric tensor by linear response in HSE06, polymorph F1, and the hybrid's share of exact exchange
  4.303   -0.246    0.019
 -0.246    4.302    0.053
  0.019    0.053    4.203
3 / trace = 3 / 12.808 = 0.234
Our DFT code warned that the k-mesh looks too coarse for this response.
